# A search for the whole electrode reaction for F2-1: K2Na5Li19Cu4Ag2Cl32

Its self-consistent runs, the preliminary ones and those for corrections included. Energies and band edges depend on the cutoff and k-points, and different programs and functionals share no zero
| Program | Functional | Cutoff (eV) | Cell | Å³/atom | k-points | Energy (eV) | Pressure (GPa) | Largest force (eV/Å) |
| --- | --- | --- | --- | --- | --- | --- | --- | --- |
| VASP | r2scan+rvv10 (spin) | 500 | Ag1Cl1 | 21.444 | 10 | −25.80402 |  | 0.0000 |
| VASP | r2scan+rvv10 | 600 | Ag1Cl1 | 20.829 | 8 | −25.82017 | 0.023 | 0.0000 |
| VASP | r2scan+rvv10 | 600 | Ag1Cl1 | 20.829 | 29 | −25.83056 | 0.046 | 0.0000 |
| VASP | r2scan+rvv10 (spin) | 500 | Cl4Cu3 | 20.841 | 8 | −59.62369 |  | 0.0148 |
| VASP | r2scan+rvv10 | 600 | Cl4Cu3 | 20.216 | 12 | −59.58396 | 0.021 | 0.0034 |
| VASP | r2scan+rvv10 (spin) | 500 | Cl4Cu3 | 20.216 | 18 | −59.60940 |  | 0.0207 |
| VASP | r2scan+rvv10 | 500 | Cl4Cu3 | 20.216 | 18 | −59.59872 |  | 0.0183 |
| VASP | r2scan+rvv10 (spin) | 500 | Cl4Cu3 | 20.216 | 18 | −59.60940 |  | 0.0211 |
| VASP | r2scan+rvv10 (spin) | 500 | Cl4Cu3 | 20.216 | 21 | −59.60941 |  | 0.0204 |
| VASP | r2scan+rvv10 (spin) | 600 | Cl4Cu3 | 20.216 | 48 | −59.61349 | 0.201 | 0.0224 |
| VASP | r2scan+rvv10 (spin) | 500 | Li1Cl1 | 16.998 | 10 | −14.03082 |  | 0.0000 |
| VASP | r2scan+rvv10 | 600 | Li1Cl1 | 16.451 | 10 | −14.03993 | −0.006 | 0.0000 |
| VASP | r2scan+rvv10 | 600 | Li1Cl1 | 16.451 | 35 | −14.04104 | 0.012 | 0.0000 |
| VASP | r2scan+rvv10 (spin) | 500 | Na1Cl1 | 21.943 | 10 | −13.30872 |  | 0.0000 |
| VASP | r2scan+rvv10 | 600 | Na1Cl1 | 21.407 | 8 | −13.31157 | 0.001 | 0.0000 |
| VASP | r2scan+rvv10 | 600 | Na1Cl1 | 21.407 | 22 | −13.31332 | 0.087 | 0.0000 |
| VASP | r2scan+rvv10 (spin) | 500 | K4Cu4Cl10 | 24.650 | 6 | −157.99734 |  | 0.1032 |
| VASP | r2scan+rvv10 (spin) | 600 | K4Cu4Cl10 | 24.301 | 9 | −158.03093 | −0.010 | 0.0080 |
| VASP | r2scan+rvv10 | 500 | K4Cu4Cl10 | 24.301 | 13 | −157.82145 |  | 0.0720 |
| VASP | r2scan+rvv10 (spin) | 500 | K4Cu4Cl10 | 24.301 | 13 | −158.04091 |  | 0.0328 |
| VASP | r2scan+rvv10 (spin) | 500 | K4Cu4Cl10 | 24.301 | 18 | −157.96688 |  | 0.1126 |
| VASP | r2scan+rvv10 (spin) | 500 | K4Cu4Cl10 | 24.301 | 13 | −158.04092 |  | 0.0327 |
| VASP | r2scan+rvv10 (spin) | 600 | K4Cu4Cl10 | 24.301 | 32 | −158.05545 | −0.002 | 0.0228 |
| VASP | r2scan+rvv10 (spin) | 500 | K1Cl1 | 31.008 | 8 | −18.44474 |  | 0.0000 |
| VASP | r2scan+rvv10 | 600 | K1Cl1 | 30.236 | 8 | −18.45050 | 0.006 | 0.0000 |
| VASP | r2scan+rvv10 | 600 | K1Cl1 | 30.236 | 20 | −18.45070 | 0.049 | 0.0000 |
| VASP | r2scan+rvv10 (spin) | 500 | Ag4 | 17.437 | 16 | −75.00154 |  | 0.0000 |
| VASP | r2scan+rvv10 | 600 | Ag4 | 17.011 | 20 | −75.00322 | 0.082 | 0.0000 |
| VASP | r2scan+rvv10 (spin) | 500 | Ag4 | 17.011 | 48 | −74.95907 |  | 0.0000 |
| VASP | r2scan+rvv10 | 500 | Ag4 | 17.011 | 48 | −74.95907 |  | 0.0000 |
| VASP | r2scan+rvv10 | 600 | Ag4 | 17.011 | 148 | −75.04349 | −0.051 | 0.0000 |
| VASP | r2scan+rvv10 (spin) | 500 | Cu1 | 11.454 | 20 | −10.59247 |  | 0.0000 |
| VASP | r2scan+rvv10 | 600 | Cu1 | 11.268 | 72 | −10.54406 | −0.087 | 0.0000 |
| VASP | r2scan+rvv10 (spin) | 500 | Cu1 | 11.268 | 120 | −10.55269 |  | 0.0000 |
| VASP | r2scan+rvv10 | 500 | Cu1 | 11.268 | 120 | −10.55269 |  | 0.0000 |
| VASP | r2scan+rvv10 | 600 | Cu1 | 11.268 | 286 | −10.54507 | 0.047 | 0.0000 |
